# A search for the first reaction for F1-1: K2Ca2Ge3F18

Its self-consistent runs, the preliminary ones and those for corrections included. Energies and band edges depend on the cutoff and k-points, and different programs and functionals share no zero
| Program | Functional | Cutoff (eV) | Cell | Å³/atom | k-points | Energy (eV) | Pressure (GPa) | Largest force (eV/Å) |
| --- | --- | --- | --- | --- | --- | --- | --- | --- |
| VASP | r2scan+rvv10 (spin) | 500 | Ca1F6Ge1 | 13.878 | 10 | −68.59895 |  | 0.1273 |
| VASP | r2scan+rvv10 | 600 | Ca1F6Ge1 | 13.299 | 6 | −68.59001 | 0.044 | 0.0072 |
| VASP | r2scan+rvv10 | 600 | Ca1F6Ge1 | 13.299 | 40 | −68.59061 | 0.061 | 0.0076 |
| VASP | r2scan+rvv10 (spin) | 500 | K2Ge1F6 | 13.944 | 12 | −73.98475 |  | 0.0758 |
| VASP | r2scan+rvv10 | 600 | K2Ge1F6 | 13.527 | 10 | −73.98352 | 0.031 | 0.0062 |
| VASP | r2scan+rvv10 | 600 | K2Ge1F6 | 13.527 | 27 | −73.98304 | 0.063 | 0.0064 |
| VASP | r2scan+rvv10 (spin) | 500 | Ge1Pt7 | 15.290 | 8 | −371.94758 |  | 0.0000 |
| VASP | r2scan+rvv10 | 600 | Ge1Pt7 | 15.095 | 8 | −372.00228 | −0.011 | 0.0000 |
| VASP | r2scan+rvv10 (spin) | 500 | Ge1Pt7 | 15.095 | 16 | −371.85777 |  | 0.0000 |
| VASP | r2scan+rvv10 | 500 | Ge1Pt7 | 15.095 | 16 | −371.85777 |  | 0.0000 |
| VASP | r2scan+rvv10 | 600 | Ge1Pt7 | 15.095 | 20 | −371.91804 | 0.590 | 0.0000 |
| VASP | r2scan+rvv10 (spin) | 500 | K2Pt1F6 | 14.621 | 12 | −105.93119 |  | 0.0475 |
| VASP | r2scan+rvv10 | 600 | K2Pt1F6 | 14.135 | 10 | −105.92970 | 0.087 | 0.0088 |
| VASP | r2scan+rvv10 | 600 | K2Pt1F6 | 14.135 | 27 | −105.92938 | 0.061 | 0.0086 |
| VASP | r2scan+rvv10 (spin) | 500 | K4Ge2F12 | 14.406 | 8 | −147.86744 |  | 0.0738 |
| VASP | r2scan+rvv10 | 600 | K4Ge2F12 | 13.961 | 6 | −147.85639 | −0.001 | 0.0059 |
| VASP | r2scan+rvv10 | 600 | K4Ge2F12 | 13.961 | 18 | −147.85622 | −0.029 | 0.0060 |
